# A shear to the peak of the stress for S26: AgB3PbF12

Its self-consistent runs, the preliminary ones and those for corrections included. Energies and band edges depend on the cutoff and k-points, and different programs and functionals share no zero. A gap that is reported also takes in k-points off these meshes
| Program | Functional | Cutoff (eV) | Cell | Å³/atom | k-points | Energy (eV) | Band edges on its mesh (eV) | Pressure (GPa) | Largest force (eV/Å) |
| --- | --- | --- | --- | --- | --- | --- | --- | --- | --- |
| Our DFT code | r2scan+rvv10 | 500 | Ag2Pb2B6F24 | 11.525 | 19 | −59429.93091 | 3.7080 8.4700 | 0.001 | 0.0007 |
| Our DFT code | r2scan+rvv10 | 500 | Ag2Pb2B6F24 | 11.525 | 51 | −59429.93082 | 3.7096 8.4361 | 0.001 | 0.0007 |
| Our DFT code | r2scan+rvv10 | 500 | Ag2Pb2B6F24 | 11.525 | 26 | −59429.92764 | 3.7061 8.4624 | 0.066 | 0.0007 |
| Our DFT code | r2scan+rvv10 | 500 | Ag2Pb2B6F24 | 11.640 | 26 | −59429.91782 | 3.5870 8.3187 | −0.437 | 0.0011 |
| Our DFT code | r2scan+rvv10 | 500 | Ag2Pb2B6F24 | 11.640 | 26 | −59429.91610 | 3.5574 8.2756 | −0.530 | 0.0017 |
| Our DFT code | r2scan+rvv10 | 500 | Ag2Pb2B6F24 | 11.640 | 26 | −59429.92284 | 3.5678 8.3152 | −0.438 | 0.0002 |
| Our DFT code | r2scan+rvv10 | 500 | Ag2Pb2B6F24 | 11.525 | 26 | −59429.92596 | 3.7063 8.4619 | 0.067 | 0.0016 |
| Our DFT code | r2scan+rvv10 | 500 | Ag2Pb2B6F24 | 11.525 | 26 | −59429.92647 | 3.7085 8.4614 | 0.072 | 0.0021 |
| Our DFT code | r2scan+rvv10 | 500 | Ag2Pb2B6F24 | 11.542 | 26 | −59429.92828 | 3.6854 8.4454 | 0.000 | 0.0010 |
| Our DFT code | r2scan+rvv10 | 500 | Ag2Pb2B6F24 | 11.542 | 26 | −59429.92829 | 3.6857 8.4452 | −0.000 | 0.0019 |
| Our DFT code | r2scan+rvv10 | 500 | Ag2Pb2B6F24 | 11.593 | 26 | −59429.89513 | 3.6219 8.3722 | 0.076 | 0.0012 |
| Our DFT code | r2scan+rvv10 | 500 | Ag2Pb2B6F24 | 11.611 | 26 | −59429.89530 | 3.6006 8.3501 | 0.000 | 0.0009 |
| Our DFT code | r2scan+rvv10 | 500 | Ag2Pb2B6F24 | 11.611 | 26 | −59429.89533 | 3.6004 8.3494 | −0.003 | 0.0007 |
| Our DFT code | r2scan+rvv10 | 500 | Ag2Pb2B6F24 | 11.700 | 26 | −59429.81351 | 3.5016 8.2374 | 0.128 | 0.0018 |
| Our DFT code | r2scan+rvv10 | 500 | Ag2Pb2B6F24 | 11.728 | 26 | −59429.81393 | 3.4675 8.1989 | −0.006 | 0.0015 |
| Our DFT code | r2scan+rvv10 | 500 | Ag2Pb2B6F24 | 11.728 | 26 | −59429.81400 | 3.4691 8.2007 | −0.002 | 0.0019 |
| Our DFT code | r2scan+rvv10 | 500 | Ag2Pb2B6F24 | 11.843 | 26 | −59429.72362 | 3.3578 8.0451 | 0.228 | 0.0006 |
| Our DFT code | r2scan+rvv10 | 500 | Ag2Pb2B6F24 | 11.880 | 26 | −59429.74810 | 3.2896 7.8757 | −0.035 | 0.0012 |
| Our DFT code | r2scan+rvv10 | 500 | Ag2Pb2B6F24 | 11.864 | 26 | −59429.75070 | 3.3019 7.8385 | 0.000 | 0.0005 |
| Our DFT code | r2scan+rvv10 | 500 | Ag2Pb2B6F24 | 11.866 | 26 | −59429.75077 | 3.3012 7.8461 | −0.000 | 0.0021 |
| Our DFT code | r2scan+rvv10 | 500 | Ag2Pb2B6F24 | 11.670 | 26 | −59429.85836 | 3.5320 8.2717 | −0.017 | 0.0006 |
| Our DFT code | r2scan+rvv10 | 500 | Ag2Pb2B6F24 | 11.666 | 26 | −59429.85834 | 3.5365 8.2772 | −0.000 | 0.0015 |
| Our DFT code | r2scan+rvv10 | 500 | Ag2Pb2B6F24 | 11.786 | 26 | −59429.76525 | 3.4107 8.1360 | 0.034 | 0.0020 |
| Our DFT code | r2scan+rvv10 | 500 | Ag2Pb2B6F24 | 11.793 | 26 | −59429.76865 | 3.4038 8.1131 | 0.090 | 0.0009 |
| Our DFT code | r2scan+rvv10 | 500 | Ag2Pb2B6F24 | 11.878 | 26 | −59429.77787 | 3.2886 7.8829 | −0.339 | 0.0020 |
| Our DFT code | r2scan+rvv10 | 500 | Ag2Pb2B6F24 | 11.801 | 26 | −59429.78377 | 3.3796 7.9574 | 0.064 | 0.0016 |
| Our DFT code | r2scan+rvv10 | 500 | Ag2Pb2B6F24 | 11.809 | 26 | −59429.78614 | 3.3695 7.9781 | 0.012 | 0.0011 |
| Our DFT code | r2scan+rvv10 | 500 | Ag2Pb2B6F24 | 11.812 | 26 | −59429.78622 | 3.3650 7.9664 | −0.008 | 0.0021 |
| Our DFT code | r2scan+rvv10 | 500 | Ag2Pb2B6F24 | 11.811 | 26 | −59429.78623 | 3.3670 7.9694 | 0.000 | 0.0019 |
| Our DFT code | r2scan+rvv10 | 500 | Ag2Pb2B6F24 | 11.697 | 26 | −59429.83682 | 3.5019 8.2379 | −0.003 | 0.0009 |
| Our DFT code | r2scan+rvv10 | 500 | Ag2Pb2B6F24 | 11.759 | 26 | −59429.79007 | 3.4366 8.1643 | 0.004 | 0.0023 |
| Our DFT code | r2scan+rvv10 | 500 | Ag2Pb2B6F24 | 11.759 | 26 | −59429.79101 | 3.4372 8.1590 | 0.053 | 0.0015 |
| Our DFT code | r2scan+rvv10 | 500 | Ag2Pb2B6F24 | 11.794 | 26 | −59429.79630 | 3.3803 7.9996 | −0.143 | 0.0012 |
| Our DFT code | r2scan+rvv10 | 500 | Ag2Pb2B6F24 | 11.784 | 26 | −59429.80362 | 3.4007 8.0173 | −0.013 | 0.0005 |
| Our DFT code | r2scan+rvv10 | 500 | Ag2Pb2B6F24 | 11.778 | 26 | −59429.80394 | 3.4099 8.0514 | 0.022 | 0.0026 |
| Our DFT code | r2scan+rvv10 | 500 | Ag2Pb2B6F24 | 11.781 | 26 | −59429.80410 | 3.4032 8.0338 | −0.005 | 0.0021 |
| Our DFT code | r2scan+rvv10 | 500 | Ag2Pb2B6F24 | 11.780 | 26 | −59429.80410 | 3.4048 8.0360 | 0.000 | 0.0010 |
